# Molecular dynamics: survival, melting and thermal motion: MnSnOF6, polymorph S8

The nominal charges in MnSnOF6 are Mn +4, Sn +4, O -2 and F -1.

Heating polymorph S8 at 20 K/ps and zero pressure in the learned potential (288 atoms, classical nuclei, and no surface, so a crystal superheats); ± is the standard error over runs, or half the step between readings if larger
run   mean order stays under 0.25 (K)  all atoms flow (K)  run ended (K)
1     1760                             1760                1920, flowing
2     1680                             1680                1840, flowing
3     1720                             1760                1920, flowing
mean  1720 ± 23                        1733 ± 27

The melt less the crystal, both at 1240 K; ± is from five blocks of 8 ps in all, doubled for their correlation, and leaves out slower swings of the melt, which may not have settled in so short a run
enthalpy, the heat of melting (meV/atom)  104 ± 8
change of volume (Å³/atom)                5.82 ± 0.17

A slab of the crystal beside its melt, which began as a third of the box, 40 ps at each temperature after 4 ps of settling; the rise is between the run's first and last 6 ps, so it misses what melted sooner and can be small where the slab has gone; ± is from the enthalpy's scatter, allowing for its correlation; only growth shows that a run is below the melting point, since a slab can stand this long above it
T (K)  enthalpy's rise (% of the heat of melting)  slab's atoms still in place, steadiest element (%)  melt on the lattice (%)
990    -10 ± 3                                     100                                                 3 to 6
1110   -9 ± 3                                      98                                                  4 to 6
1230   -16 ± 6                                     98                                                  5 to 6
1360   -9 ± 6                                      94                                                  3 to 5
1480   -6 ± 7                                      84                                                  5 to 7
1600   27 ± 6                                      0                                                   3 to 2

Fixed temperatures, 50 ps each; ± is from five blocks; the enthalpy is from the crystal at rest; order is 1 at rest, and falls to 0 in a liquid but also where whole layers slide or groups turn; moves are over the last 40 ps, after settling; relaxed is the last frame at 0 K against the start
T set (K)  found (K)  enthalpy (meV/atom)  V (Å³/atom)     mean order  elements' order  atoms beyond 2 Å, 6 Å (%)  relaxed (meV/atom)
300        298        79.6 ± 0.9           14.983 ± 0.009  0.96        0.90 to 0.98     0, 0                       1.2
600        589        155.0 ± 3.0          15.051 ± 0.017  0.89        0.87 to 0.97     0, 0                       2.5
900        907        238.6 ± 2.8          15.149 ± 0.017  0.83        0.79 to 0.95     0, 0                       1.1
1175       1170       309.7 ± 3.4          15.262 ± 0.028  0.78        0.72 to 0.94     0, 0                       0.5
1475       1467       389.1 ± 3.7          15.348 ± 0.038  0.67        0.32 to 0.92     3, 0                       -0.9

Straight lines through the runs set at 300, 600, 900, 1175 and 1475 K, against the temperatures found; within that range O's order falls from 0.90 to 0.32
volume expansion (10⁻⁶/K)  21 ± 2
heat capacity (k/atom)     3.08 ± 0.04

Motion with no defects put in: the thermal factor B at 300 K, which is 8π² times an atom's variance along one direction, among those that kept to one site; and the moves from start to end of 40 ps at 1475 K; D is an upper limit where under two atoms went 6 Å
element  B (Å²)                  atoms in B  atoms beyond 2 Å  beyond 6 Å  D (cm²/s)
O        under four kept a site  0           8 of 32           0           not resolved
F        1.71 ± 0.02             192         0 of 192          0           not resolved
Mn       0.61 ± 0.01             32          0 of 32           0           not resolved
Sn       0.50 ± 0.01             32          0 of 32           0           not resolved

Configurations for which the potential warned that its answers are less reliable, which the errors here leave out
in                        share (%)
the runs beside the melt  38

Wall time and hardware
Molecular dynamics (heating, beside the melt, fixed temperatures) in the learned potential, 288 to 864 atoms, 418784 configurations: 1417 s on one NVIDIA H100 shared with up to 1 other run
